# A pull to the peak of the stress for S1: V3Sn5ClO12

Its self-consistent runs, the preliminary ones and those for corrections included. Energies and band edges depend on the program, functional, cutoff and k-points. This build of our DFT code has its own zero of energy, so its totals and levels can't be compared with an earlier build's, and its gaps can differ too
| Program | Functional | Cutoff (eV) | Cell | Å³/atom | k-points | Energy (eV) | Pressure (GPa) | Largest force (eV/Å) |
| --- | --- | --- | --- | --- | --- | --- | --- | --- |
| Our DFT code | r2scan+rvv10 (spin) | 500 | Sn10V6O24Cl2 | 13.045 | 13 | −290.84092 | −0.326 | 0.2604 |
| Our DFT code | r2scan+rvv10 (spin) | 500 | Sn10V6O24Cl2 | 13.020 | 43 | −290.86216 | 0.005 | 0.0098 |
| Our DFT code | r2scan+rvv10 (spin) | 500 | Sn10V6O24Cl2 | 13.020 | 98 | −290.85609 | 0.025 | 0.1351 |
| Our DFT code | r2scan+rvv10 (spin) | 500 | Sn10V6O24Cl2 | 13.019 | 98 | −290.86043 | −0.001 | 0.0035 |
| Our DFT code | r2scan+rvv10 (spin) | 500 | Sn10V6O24Cl2 | 13.076 | 71 | −290.81848 | −0.750 | 0.0021 |
| Our DFT code | r2scan+rvv10 (spin) | 500 | Sn10V6O24Cl2 | 13.207 | 71 | −290.79425 | −1.745 | 0.0024 |
| Our DFT code | r2scan+rvv10 (spin) | 500 | Sn10V6O24Cl2 | 13.207 | 71 | −290.79429 | −1.755 | 0.0009 |
| Our DFT code | r2scan+rvv10 (spin) | 500 | Sn10V6O24Cl2 | 13.075 | 71 | −290.80062 | −0.552 | 0.0018 |
| Our DFT code | r2scan+rvv10 (spin) | 500 | Sn10V6O24Cl2 | 13.075 | 71 | −290.80030 | −0.757 | 0.0018 |
| Our DFT code | r2scan+rvv10 (spin) | 500 | Sn10V6O24Cl2 | 13.075 | 71 | −290.80027 | −0.760 | 0.0018 |
| Our DFT code | r2scan+rvv10 (spin) | 500 | Sn10V6O24Cl2 | 13.087 | 71 | −290.81869 | −0.842 | 0.0016 |
| Our DFT code | r2scan+rvv10 (spin) | 500 | Sn10V6O24Cl2 | 13.282 | 71 | −290.21134 | −3.120 | 0.0013 |
| Our DFT code | r2scan+rvv10 (spin) | 500 | Sn10V6O24Cl2 | 13.280 | 71 | −290.21299 | −3.110 | 0.0016 |
| Our DFT code | r2scan+rvv10 (spin) | 500 | Sn10V6O24Cl2 | 13.521 | 71 | −288.49321 | −5.481 | 0.0083 |
| Our DFT code | r2scan+rvv10 (spin) | 500 | Sn10V6O24Cl2 | 13.745 | 71 | −286.29978 | −5.323 | 0.0133 |
| Our DFT code | r2scan+rvv10 (spin) | 500 | Sn10V6O24Cl2 | 13.730 | 71 | −286.37360 | −4.437 | 0.0032 |
| Our DFT code | r2scan+rvv10 (spin) | 500 | Sn10V6O24Cl2 | 13.812 | 71 | −286.34542 | −4.195 | 0.0060 |
| Our DFT code | r2scan+rvv10 (spin) | 500 | Sn10V6O24Cl2 | 13.784 | 71 | −286.40277 | −4.299 | 0.0079 |
| Our DFT code | r2scan+rvv10 (spin) | 500 | Sn10V6O24Cl2 | 13.797 | 71 | −286.40428 | −4.329 | 0.0029 |
| Our DFT code | r2scan+rvv10 (spin) | 500 | Sn10V6O24Cl2 | 13.403 | 71 | −289.46288 | −4.416 | 0.0083 |
| Our DFT code | r2scan+rvv10 (spin) | 500 | Sn10V6O24Cl2 | 13.662 | 71 | −287.28997 | −6.328 | 0.0118 |
| Our DFT code | r2scan+rvv10 (spin) | 500 | Sn10V6O24Cl2 | 13.641 | 71 | −287.34289 | −6.427 | 0.0034 |
| Our DFT code | r2scan+rvv10 (spin) | 500 | Sn10V6O24Cl2 | 13.616 | 71 | −287.45649 | −6.630 | 0.0087 |
| Our DFT code | r2scan+rvv10 (spin) | 500 | Sn10V6O24Cl2 | 13.393 | 71 | −287.35393 | −5.016 | 0.0098 |
| Our DFT code | r2scan+rvv10 (spin) | 500 | Sn10V6O24Cl2 | 13.537 | 71 | −287.48973 | −6.130 | 0.0027 |
| Our DFT code | r2scan+rvv10 (spin) | 500 | Sn10V6O24Cl2 | 13.523 | 71 | −287.49078 | −6.027 | 0.0112 |
| Our DFT code | r2scan+rvv10 (spin) | 500 | Sn10V6O24Cl2 | 13.524 | 71 | −288.03263 | −6.039 | 0.0066 |
| Our DFT code | r2scan+rvv10 (spin) | 500 | Sn10V6O24Cl2 | 13.434 | 71 | −288.04657 | −5.472 | 0.0034 |
| Our DFT code | r2scan+rvv10 (spin) | 500 | Sn10V6O24Cl2 | 13.456 | 71 | −288.05298 | −5.600 | 0.0041 |
| Our DFT code | r2scan+rvv10 (spin) | 500 | Sn10V6O24Cl2 | 13.519 | 71 | −286.87050 | −5.843 | 0.0127 |
| Our DFT code | r2scan+rvv10 (spin) | 500 | Sn10V6O24Cl2 | 13.597 | 71 | −286.89200 | −6.440 | 0.0051 |
